# A search for the first decomposition for F1-1: KGdAl8O14

Its self-consistent runs, the preliminary ones and those for corrections included. Energies and band edges depend on the cutoff and k-points, and different programs and functionals share no zero
| Program | Functional | Cutoff (eV) | Cell | Å³/atom | k-points | Energy (eV) | Pressure (GPa) | Largest force (eV/Å) |
| --- | --- | --- | --- | --- | --- | --- | --- | --- |
| VASP | r2scan+rvv10 (spin) | 500 | Al4O6 | 8.514 | 13 | −95.09788 |  | 0.0294 |
| VASP | r2scan+rvv10 | 600 | Al4O6 | 8.441 | 10 | −95.10422 | 0.030 | 0.0027 |
| VASP | r2scan+rvv10 | 600 | Al4O6 | 8.441 | 32 | −95.10554 | 0.064 | 0.0028 |
| VASP | r2scan+rvv10 (spin) | 500 | Gd4Al4O12 | 10.325 | 10 | −330.23234 |  | 0.0381 |
| VASP | r2scan+rvv10 (spin) | 600 | Gd4Al4O12 | 10.267 | 8 | −330.27771 | 0.022 | 0.0041 |
| VASP | r2scan+rvv10 (spin) | 500 | Gd4Al4O12 | 10.267 | 10 | −330.24620 |  | 0.0051 |
| VASP | r2scan+rvv10 (spin) | 500 | Gd4Al4O12 | 10.267 | 10 | −330.23663 |  | 0.0046 |
| VASP | r2scan+rvv10 (spin) | 500 | Gd4Al4O12 | 10.267 | 10 | −330.24016 |  | 0.0046 |
| VASP | r2scan+rvv10 (spin) | 600 | Gd4Al4O12 | 10.267 | 26 | −330.28981 | −0.015 | 0.0049 |
| VASP | r2scan+rvv10 (spin) | 500 | K16Al16O32 | 14.321 | 4 | −604.81693 |  | 0.1007 |
| VASP | r2scan+rvv10 | 600 | K16Al16O32 | 14.055 | 3 | −604.88695 | −0.032 | 0.0154 |
| VASP | r2scan+rvv10 | 600 | K16Al16O32 | 14.055 | 12 | −604.89090 | −0.039 | 0.0165 |
| VASP | r2scan+rvv10 (spin) | 500 | K2Al22O34 | 10.652 | 4 | −550.91086 |  | 0.0775 |
| VASP | r2scan+rvv10 | 600 | K2Al22O34 | 10.560 | 3 | −550.91784 | 0.015 | 0.0062 |
| VASP | r2scan+rvv10 | 600 | K2Al22O34 | 10.560 | 12 | −550.92272 | 0.005 | 0.0052 |
| VASP | r2scan+rvv10 (spin) | 500 | Gd2Al6 | 19.719 | 9 | −124.14702 |  | 0.3311 |
| VASP | r2scan+rvv10 (spin) | 600 | Gd2Al6 | 19.713 | 12 | −124.08626 | 0.003 | 0.0099 |
| VASP | r2scan+rvv10 (spin) | 500 | Gd2Al6 | 19.713 | 20 | −124.12919 |  | 0.2101 |
| VASP | r2scan+rvv10 (spin) | 500 | Gd2Al6 | 19.713 | 20 | −124.09130 |  | 0.2103 |
| VASP | r2scan+rvv10 (spin) | 500 | Gd4Al12 | 19.713 | 46 | −248.35548 |  | 0.1970 |
| VASP | r2scan+rvv10 (spin) | 500 | Gd2Al6 | 19.713 | 35 | −124.13523 |  | 0.1912 |
| VASP | r2scan+rvv10 (spin) | 500 | Gd4Al12 | 19.713 | 32 | −248.27780 |  | 0.2023 |
| VASP | r2scan+rvv10 (spin) | 500 | Gd2Al6 | 19.713 | 28 | −124.10647 |  | 0.1869 |
| VASP | r2scan+rvv10 (spin) | 500 | Gd4Al12 | 19.713 | 32 | −248.28404 |  | 0.1951 |
| VASP | r2scan+rvv10 (spin) | 600 | Gd2Al6 | 19.713 | 40 | −124.19846 | 0.100 | 0.1611 |
| VASP | r2scan+rvv10 (spin) | 600 | Gd2Al6 | 19.723 | 40 | −124.22409 | 0.014 | 0.0039 |
| VASP | r2scan+rvv10 (spin) | 500 | Gd2Al4 | 20.422 | 8 | −110.71772 |  | 0.0000 |
| VASP | r2scan+rvv10 (spin) | 600 | Gd2Al4 | 20.287 | 8 | −110.73947 | −0.001 | 0.0000 |
| VASP | r2scan+rvv10 (spin) | 500 | Gd2Al4 | 20.287 | 16 | −110.53256 |  | 0.0000 |
| VASP | r2scan+rvv10 (spin) | 500 | Gd2Al4 | 20.287 | 16 | −110.65697 |  | 0.0000 |
| VASP | r2scan+rvv10 (spin) | 500 | Gd4Al8 | 20.287 | 16 | −221.22382 |  | 0.1495 |
| VASP | r2scan+rvv10 (spin) | 500 | Gd4Al8 | 20.287 | 16 | −221.03544 |  | 0.0699 |
| VASP | r2scan+rvv10 (spin) | 600 | Gd2Al4 | 20.287 | 20 | −110.67611 | −0.024 | 0.0000 |
